# A shear to the peak of the stress for F1-1: Cs2KZn6H12Au3N6O30

Its self-consistent runs, the preliminary ones and those for corrections included. Energies and band edges depend on the cutoff and k-points, and different programs and functionals share no zero. A gap that is reported also takes in k-points off these meshes
| Program | Functional | Cutoff (eV) | Cell | Å³/atom | k-points | Energy (eV) | Band edges on its mesh (eV) | Pressure (GPa) | Largest force (eV/Å) |
| --- | --- | --- | --- | --- | --- | --- | --- | --- | --- |
| Our DFT code | r2scan+rvv10 | 500 | Cs2K1Zn6Au3N6H12O30 | 12.634 | 10 | −91862.33258 | 3.9035 6.3561 | −0.001 | 0.0062 |
| Our DFT code | r2scan+rvv10 | 500 | Cs2K1Zn6Au3N6H12O30 | 12.634 | 31 | −91862.33252 | 3.9031 6.3540 | −0.001 | 0.0062 |
| Our DFT code | r2scan+rvv10 | 500 | Cs2K1Zn6Au3N6H12O30 | 12.634 | 14 | −91862.32941 | 3.9004 6.3615 | 0.019 | 0.0018 |
| Our DFT code | r2scan+rvv10 | 500 | Cs2K1Zn6Au3N6H12O30 | 12.761 | 14 | −91862.32203 | 3.7770 6.2671 | −0.223 | 0.0013 |
| Our DFT code | r2scan+rvv10 | 500 | Cs2K1Zn6Au3N6H12O30 | 12.761 | 14 | −91862.32127 | 3.7776 6.2801 | −0.225 | 0.0017 |
| Our DFT code | r2scan+rvv10 | 500 | Cs2K1Zn6Au3N6H12O30 | 12.761 | 14 | −91862.32216 | 3.8018 6.2755 | −0.206 | 0.0018 |
| Our DFT code | r2scan+rvv10 | 500 | Cs2K1Zn6Au3N6H12O30 | 12.634 | 14 | −91862.32632 | 3.8947 6.3631 | 0.025 | 0.0017 |
| Our DFT code | r2scan+rvv10 | 500 | Cs2K1Zn6Au3N6H12O30 | 12.634 | 14 | −91862.32815 | 3.9012 6.3556 | −0.006 | 0.0014 |
| Our DFT code | r2scan+rvv10 | 500 | Cs2K1Zn6Au3N6H12O30 | 12.643 | 14 | −91862.32949 | 3.8928 6.3549 | −0.000 | 0.0004 |
| Our DFT code | r2scan+rvv10 | 500 | Cs2K1Zn6Au3N6H12O30 | 12.670 | 14 | −91862.28704 | 3.8564 6.3515 | −0.013 | 0.0016 |
| Our DFT code | r2scan+rvv10 | 500 | Cs2K1Zn6Au3N6H12O30 | 12.665 | 14 | −91862.28704 | 3.8617 6.3556 | 0.001 | 0.0011 |
| Our DFT code | r2scan+rvv10 | 500 | Cs2K1Zn6Au3N6H12O30 | 12.693 | 14 | −91862.16210 | 3.8053 6.3330 | −0.024 | 0.0015 |
| Our DFT code | r2scan+rvv10 | 500 | Cs2K1Zn6Au3N6H12O30 | 12.686 | 14 | −91862.16332 | 3.8111 6.3322 | −0.004 | 0.0024 |
| Our DFT code | r2scan+rvv10 | 500 | Cs2K1Zn6Au3N6H12O30 | 12.684 | 14 | −91862.16408 | 3.8120 6.3290 | 0.004 | 0.0018 |
| Our DFT code | r2scan+rvv10 | 500 | Cs2K1Zn6Au3N6H12O30 | 12.703 | 14 | −91862.03982 | 3.7658 6.1952 | −0.069 | 0.0021 |
| Our DFT code | r2scan+rvv10 | 500 | Cs2K1Zn6Au3N6H12O30 | 12.666 | 14 | −91862.04761 | 3.8033 6.2203 | −0.029 | 0.0022 |
| Our DFT code | r2scan+rvv10 | 500 | Cs2K1Zn6Au3N6H12O30 | 12.607 | 14 | −91862.05400 | 3.8526 6.2630 | 0.014 | 0.0021 |
| Our DFT code | r2scan+rvv10 | 500 | Cs2K1Zn6Au3N6H12O30 | 12.590 | 14 | −91862.05600 | 3.8636 6.2762 | 0.005 | 0.0012 |
| Our DFT code | r2scan+rvv10 | 500 | Cs2K1Zn6Au3N6H12O30 | 12.577 | 14 | −91862.05686 | 3.8711 6.2875 | −0.002 | 0.0022 |
| Our DFT code | r2scan+rvv10 | 500 | Cs2K1Zn6Au3N6H12O30 | 12.674 | 14 | −91862.23296 | 3.8414 6.3521 | 0.011 | 0.0014 |
| Our DFT code | r2scan+rvv10 | 500 | Cs2K1Zn6Au3N6H12O30 | 12.678 | 14 | −91862.23294 | 3.8380 6.3516 | −0.001 | 0.0010 |
| Our DFT code | r2scan+rvv10 | 500 | Cs2K1Zn6Au3N6H12O30 | 12.677 | 14 | −91862.23281 | 3.8391 6.3541 | −0.001 | 0.0011 |
| Our DFT code | r2scan+rvv10 | 500 | Cs2K1Zn6Au3N6H12O30 | 12.632 | 14 | −91862.11209 | 3.8226 6.2432 | −0.057 | 0.0008 |
| Our DFT code | r2scan+rvv10 | 500 | Cs2K1Zn6Au3N6H12O30 | 12.609 | 14 | −91862.11412 | 3.8503 6.2652 | 0.006 | 0.0017 |
| Our DFT code | r2scan+rvv10 | 500 | Cs2K1Zn6Au3N6H12O30 | 12.609 | 14 | −91862.11401 | 3.8474 6.2625 | −0.003 | 0.0022 |
| Our DFT code | r2scan+rvv10 | 500 | Cs2K1Zn6Au3N6H12O30 | 12.607 | 14 | −91862.11405 | 3.8487 6.2635 | −0.001 | 0.0008 |
| Our DFT code | r2scan+rvv10 | 500 | Cs2K1Zn6Au3N6H12O30 | 12.681 | 14 | −91862.19971 | 3.8273 6.3454 | 0.007 | 0.0009 |
| Our DFT code | r2scan+rvv10 | 500 | Cs2K1Zn6Au3N6H12O30 | 12.683 | 14 | −91862.19956 | 3.8255 6.3466 | 0.000 | 0.0015 |
| Our DFT code | r2scan+rvv10 | 500 | Cs2K1Zn6Au3N6H12O30 | 12.687 | 14 | −91862.13175 | 3.7836 6.2282 | −0.074 | 0.0022 |
| Our DFT code | r2scan+rvv10 | 500 | Cs2K1Zn6Au3N6H12O30 | 12.650 | 14 | −91862.13546 | 3.8219 6.2479 | −0.028 | 0.0018 |
| Our DFT code | r2scan+rvv10 | 500 | Cs2K1Zn6Au3N6H12O30 | 12.614 | 14 | −91862.13744 | 3.8504 6.2680 | 0.008 | 0.0023 |
| Our DFT code | r2scan+rvv10 | 500 | Cs2K1Zn6Au3N6H12O30 | 12.602 | 14 | −91862.13825 | 3.8561 6.2745 | 0.010 | 0.0010 |
| Our DFT code | r2scan+rvv10 | 500 | Cs2K1Zn6Au3N6H12O30 | 12.607 | 14 | −91862.13809 | 3.8506 6.2713 | −0.002 | 0.0010 |
| Our DFT code | r2scan+rvv10 | 500 | Cs2K1Zn6Au3N6H12O30 | 12.607 | 14 | −91862.13818 | 3.8514 6.2709 | −0.001 | 0.0022 |
